# A search for the first reaction for F1-1: Mg2SbP3O12

Its self-consistent runs, the preliminary ones and those for corrections included. Energies and band edges depend on the cutoff and k-points, and different programs and functionals share no zero
| Program | Functional | Cutoff (eV) | Cell | Å³/atom | k-points | Energy (eV) | Pressure (GPa) | Largest force (eV/Å) |
| --- | --- | --- | --- | --- | --- | --- | --- | --- |
| VASP | r2scan+rvv10 (spin) | 500 | Mg8P8O28 | 10.971 | 6 | −388.60160 |  | 0.1487 |
| VASP | r2scan+rvv10 | 600 | Mg8P8O28 | 10.720 | 4 | −388.78906 | 0.082 | 0.0201 |
| VASP | r2scan+rvv10 | 600 | Mg8P8O28 | 10.720 | 20 | −388.79124 | 0.060 | 0.0216 |
| VASP | r2scan+rvv10 (spin) | 500 | Sb2P2O10 | 12.502 | 12 | −153.68007 |  | 0.0448 |
| VASP | r2scan+rvv10 | 600 | Sb2P2O10 | 12.291 | 10 | −153.72319 | 0.168 | 0.0163 |
| VASP | r2scan+rvv10 | 600 | Sb2P2O10 | 12.291 | 44 | −153.72470 | 0.151 | 0.0181 |
| VASP | r2scan+rvv10 (spin) | 500 | Mg2Sb4O12 | 11.262 | 9 | −214.78858 |  | 0.0418 |
| VASP | r2scan+rvv10 | 600 | Mg2Sb4O12 | 11.149 | 6 | −214.80941 | −0.001 | 0.0059 |
| VASP | r2scan+rvv10 | 600 | Mg2Sb4O12 | 11.149 | 18 | −214.81546 | 0.044 | 0.0054 |
| VASP | r2scan+rvv10 (spin) | 500 | Sb2P2O8 | 13.894 | 15 | −139.23306 |  | 0.0641 |
| VASP | r2scan+rvv10 | 600 | Sb2P2O8 | 13.441 | 11 | −139.27709 | 0.027 | 0.0063 |
| VASP | r2scan+rvv10 | 600 | Sb2P2O8 | 13.441 | 44 | −139.27680 | −0.020 | 0.0030 |
| VASP | r2scan+rvv10 (spin) | 500 | Mg2H4P4O14 | 10.122 | 9 | −192.39278 |  | 0.1598 |
| VASP | r2scan+rvv10 | 600 | Mg2H4P4O14 | 9.871 | 8 | −192.46636 | 0.053 | 0.0126 |
| VASP | r2scan+rvv10 | 600 | Mg2H4P4O14 | 9.871 | 32 | −192.46671 | −0.016 | 0.0137 |
| VASP | r2scan+rvv10 (spin) | 500 | Mg2P2O7 | 10.669 | 17 | −97.13183 |  | 0.0728 |
| VASP | r2scan+rvv10 | 600 | Mg2P2O7 | 10.519 | 10 | −97.16400 | 0.011 | 0.0073 |
| VASP | r2scan+rvv10 | 600 | Mg2P2O7 | 10.519 | 63 | −97.16428 | 0.013 | 0.0072 |
| VASP | r2scan+rvv10 (spin) | 500 | Mg2P4O12 | 11.293 | 11 | −160.15947 |  | 0.0497 |
| VASP | r2scan+rvv10 | 600 | Mg2P4O12 | 11.086 | 8 | −160.23072 | −0.024 | 0.0240 |
| VASP | r2scan+rvv10 | 600 | Mg2P4O12 | 11.086 | 34 | −160.23090 | −0.029 | 0.0241 |
| VASP | r2scan+rvv10 (spin) | 500 | Mg7H4P6O24 | 10.223 | 7 | −340.17872 |  | 0.1664 |
| VASP | r2scan+rvv10 | 600 | Mg7H4P6O24 | 9.996 | 7 | −340.32910 | 0.027 | 0.0054 |
| VASP | r2scan+rvv10 | 600 | Mg7H4P6O24 | 9.996 | 31 | −340.32916 | 0.004 | 0.0056 |
